# A search for the full decomposition for S1: Ba5Mg4Br18

Its self-consistent runs, the preliminary ones and those for corrections included. Energies and band edges depend on the cutoff and k-points, and different programs and functionals share no zero
| Program | Functional | Cutoff (eV) | Cell | Å³/atom | k-points | Energy (eV) | Pressure (GPa) | Largest force (eV/Å) |
| --- | --- | --- | --- | --- | --- | --- | --- | --- |
| VASP | r2scan+rvv10 (spin) | 500 | Ba4Br8 | 34.482 | 6 | −244.60674 |  | 0.0300 |
| VASP | r2scan+rvv10 | 600 | Ba4Br8 | 33.643 | 6 | −244.63729 | 0.013 | 0.0059 |
| VASP | r2scan+rvv10 | 600 | Ba4Br8 | 33.643 | 16 | −244.64337 | 0.022 | 0.0074 |
| VASP | r2scan+rvv10 (spin) | 500 | Mg1Br2 | 27.920 | 12 | −35.28991 |  | 0.0003 |
| VASP | r2scan+rvv10 | 600 | Mg1Br2 | 26.528 | 9 | −35.29247 | −0.004 | 0.0008 |
| VASP | r2scan+rvv10 | 600 | Mg1Br2 | 26.528 | 38 | −35.30372 | −0.064 | 0.0058 |
| VASP | r2scan+rvv10 (spin) | 500 | Ba4Mg2Br12 | 33.030 | 6 | −315.06217 |  | 0.0301 |
| VASP | r2scan+rvv10 | 600 | Ba4Mg2Br12 | 31.975 | 5 | −315.12003 | 0.022 | 0.0057 |
| VASP | r2scan+rvv10 | 600 | Ba4Mg2Br12 | 31.975 | 14 | −315.12124 | 0.033 | 0.0058 |
| VASP | r2scan+rvv10 (spin) | 500 | Ba4Mg8 | 34.560 | 6 | −142.82924 |  | 0.0403 |
| VASP | r2scan+rvv10 (spin) | 600 | Ba4Mg8 | 33.324 | 8 | −142.72686 | 0.016 | 0.0040 |
| VASP | r2scan+rvv10 (spin) | 600 | Ba4Mg8 | 33.323 | 8 | −142.72686 | 0.017 | 0.0039 |
| VASP | r2scan+rvv10 | 600 | Ba4Mg8 | 33.324 | 21 | −142.84449 | 0.033 | 0.0430 |
| VASP | r2scan+rvv10 | 600 | Ba4Mg8 | 33.412 | 21 | −142.86534 | −0.021 | 0.0038 |
| VASP | r2scan+rvv10 (spin) | 500 | Ba4Mg2 | 49.742 | 9 | −117.70630 |  | 0.0362 |
| VASP | r2scan+rvv10 (spin) | 600 | Ba4Mg2 | 46.802 | 13 | −117.73012 | 0.002 | 0.0107 |
| VASP | r2scan+rvv10 (spin) | 600 | Ba4Mg2 | 49.477 | 13 | −117.74034 | 0.001 | 0.0024 |
| VASP | r2scan+rvv10 | 500 | Ba4Mg2 | 49.477 | 30 | −117.69426 |  | 0.0065 |
| VASP | r2scan+rvv10 (spin) | 500 | Ba4Mg2 | 49.477 | 30 | −117.69832 |  | 0.0201 |
| VASP | r2scan+rvv10 (spin) | 600 | Ba4Mg2 | 49.477 | 50 | −117.70365 | −0.043 | 0.0176 |
